# Excerpts of the magnetic runs: YMnCNO3 (part 1 of 3)

The nominal charges in YMnCNO3 are Y +3, Mn +2, C +4, N -3 and O -2.

Starting structure, polymorph S1, as r²SCAN+rVV10 relaxed it
atoms  volume (Å³ an atom)
28     12.363

Our DFT code, linear response in r²SCAN+U, polymorph S1, in a first state, with U in = Mn 4.0 eV, cell repeated 2×1×1
Crystal: 56 atoms, lattice volume = 692.353 Å³
Mn (atom 20 and its equivalents): n₀ = 5.1879, χ₀ = -0.0473 eV⁻¹, χ = -0.0405 eV⁻¹, U = 3.589 eV
Mn (atom 21 and its equivalents): n₀ = 5.1964, χ₀ = -0.0536 eV⁻¹, χ = -0.0443 eV⁻¹, U = 3.884 eV

Our DFT code, linear response in r²SCAN+U, polymorph S1, in the lowest state of the search below, with U in = Mn 3.74 eV, cell repeated 2×1×1
Crystal: 56 atoms, lattice volume = 692.353 Å³
Mn (atom 20 and its equivalents): n₀ = 5.1915, χ₀ = -0.0489 eV⁻¹, χ = -0.0415 eV⁻¹, U = 3.629 eV
Mn (atom 21 and its equivalents): n₀ = 5.2001, χ₀ = -0.0554 eV⁻¹, χ = -0.0455 eV⁻¹, U = 3.921 eV

U by element, polymorph S1. The U used comes from the state before the last search, as the mean over that element's sites, and the last column is how far it moves when recalculated in that search's lowest state
element  U used (eV)  from             change (eV)
Mn       3.74         linear response  0.03

Occupation-matrix control in r²SCAN+U, polymorph S1, Mn with 5 electrons: 5 of 5 starts converged (the shell has 1 high-spin filling), and the lowest 5 are listed
start                        above lowest (eV an ion)  gap (eV)  moments (μB)
↑ z2 xz yz x2-y2 xy, ↓ none  0.0000                    3.31      O |m| 0.01 to 0.13 Mn |m| 4.02 to 4.09
↑ xz yz x2-y2 xy, ↓ yz       1.8750                    2.09      Mn |m| 2.48 to 2.51
↑ xz yz x2-y2 xy, ↓ xz       1.8786                    2.43      Mn |m| 2.48 to 2.50
↑ xz yz xy, ↓ xz xy          2.3422                    3.44      Mn |m| 0.82 to 0.84
↑ xz yz xy, ↓ xz yz          2.3587                    3.33      Mn |m| 0.83 to 0.84

Our DFT code, U-ramping in r²SCAN+U, polymorph S1 (some columns)
ramp step   1: up U = 0.0000 eV  F+E_penalty+E_count = -40449.41679496 eV  (n_scf = 24, accepted)
ramp step   2: up U = 0.2500 eV  F+E_penalty+E_count = -40449.23952904 eV  (n_scf = 11, accepted)
ramp step   3: up U = 0.5000 eV  F+E_penalty+E_count = -40449.06609100 eV  (n_scf = 11, accepted)
ramp step   4: up U = 1.0000 eV  F+E_penalty+E_count = -40448.73024226 eV  (n_scf = 12, accepted)
ramp step   5: up U = 1.5000 eV  F+E_penalty+E_count = -40448.40838357 eV  (n_scf = 12, accepted)
ramp step   6: up U = 2.2500 eV  F+E_penalty+E_count = -40447.95010459 eV  (n_scf = 12, accepted)
ramp step   7: up U = 3.0000 eV  F+E_penalty+E_count = -40447.51909975 eV  (n_scf = 12, accepted)
ramp step   8: up U = 3.7400 eV  F+E_penalty+E_count = -40447.11846047 eV  (n_scf = 12, accepted)

The routes to the ground state at that U, polymorph S1. Each is named for its start, which the run is free to leave. The fillings tried have the nominal charge's count of electrons, or one within an electron of it. Where none of them beat the state that the search began with, an element's lowest filling is that state's
route                          E (eV)        gap (eV)  moments (μB)
lowest of all                  -40447.19811  3.545     Mn -4.08,+4.01,-4.01,+4.08
each element's lowest filling  -40447.11846  3.305     O |m| 0.01 to 0.13 Mn +4.09,+4.02,+4.02,+4.09
Our code's search              -40447.19811  3.545     Mn -4.08,+4.01,-4.01,+4.08
U-ramping                      -40447.11846  3.304     O |m| 0.01 to 0.13 Mn +4.09,+4.02,+4.02,+4.09

The state that goes on, after relaxation of the cell and atoms in r²SCAN+U+D4, polymorph S1
state      atoms  volume (Å³ an atom)  space group  E (eV)        gap (eV)  moments (μB)
filling 1  28     12.51                P-1          -40449.54904  3.341     O |m| 0.01 to 0.12 Mn +4.14,+4.09,+4.09,+4.14

The primitive cell to which the supercells and wavevectors below refer, and its spins, polymorph S1
a =   3.5981   0.0043  -0.0022  (Å; length 3.598)
b =  -1.7159   8.7050   0.0102  (Å; length 8.873)
c =  -1.6643  -1.5491  11.1803  (Å; length 11.409)
element  fractional position   moment (μB)
Mn       0.0150 0.9295 0.7363  +4.14
Mn       0.8978 0.5779 0.7543  +4.09
Mn       0.1024 0.4222 0.2450  +4.09
Mn       0.9854 0.0707 0.2631  +4.14

Collinear spin orders in r²SCAN+U, polymorph S1: the lowest 14 of 36, each against parallel spins in its own supercell (rows of the matrix on the primitive cell)
supercell    spins     above parallel (meV a primitive cell)  gap (eV)
100/010/001  udud      -68.789                                3.67
100/011/002  udduduud  -67.531                                3.64
100/010/002  ududdudu  -65.847                                3.48
100/010/002  udduduud  -65.624                                3.69
100/010/001  uddu      -62.720                                3.48
100/011/002  ududdudu  -61.648                                3.54
200/010/001  udduduud  -60.046                                3.52
101/011/002  ududdudu  -59.864                                3.51
101/010/002  udduduud  -57.363                                3.45
110/020/001  ududdudu  -56.804                                3.46
101/010/002  ududdudu  -56.716                                3.48
110/020/001  udduduud  -56.600                                3.50
200/010/001  ududdudu  -54.025                                3.45
101/011/002  udduduud  -53.539                                3.46

The order that is called the lowest from here on, polymorph S1
udud in 100/010/001

Heisenberg fit, E = −Σ J s·s′ over pairs of unit spins within 7.0 Å, polymorph S1: 36 orders, rms energy 49.027 meV, rms miss of an order that is left out 0.359 meV
pair   distance (Å)  pairs a cell  J (meV)  error (meV)
Mn–Mn  3.10–3.10     2             -8.895   0.030
Mn–Mn  3.60–3.60     4             -2.154   0.013
Mn–Mn  4.63–4.64     2             -3.177   0.054
Mn–Mn  4.86–4.86     2             -3.200   0.054
Mn–Mn  5.66–5.66     1             -1.624   0.054
Mn–Mn  5.83–5.83     2             -0.201   0.030
Mn–Mn  5.88–5.88     1             -1.439   0.054
Mn–Mn  5.98–5.98     3             -0.096   0.025
Mn–Mn  6.02–6.03     2             -0.019   0.036
Mn–Mn  6.36–6.36     1             -0.088   0.054
Mn–Mn  6.46–6.46     1             -0.052   0.097
Mn–Mn  6.79–6.80     3             -0.026   0.026
Mn–Mn  6.82–6.82     2             -0.006   0.029
Mn–Mn  6.90–6.90     2             -0.020   0.028
Mn–Mn  6.94–6.94     1             -0.010   0.094
Mn–Mn  6.99–6.99     1             -0.035   0.056

Our DFT code, HSE06, polymorph S1, the lowest order, run in supercell 100/011/002
Crystal: 56 atoms, lattice volume = 700.562 Å³
Magnetization: 0.0000 μB (212.0000 up, 212.0000 down)
Absolute magnetization: 39.2322 μB (∫|ρ↑−ρ↓|, with the PAW one-centre terms)
E sigma→0 (E₀):  -80734.358117 eV

Our DFT code, HSE06, polymorph S1, a rival (udduduud in 100/011/002), run in supercell 100/011/002
Crystal: 56 atoms, lattice volume = 700.562 Å³
Magnetization: 0.0000 μB (212.0000 up, 212.0000 down)
Absolute magnetization: 39.3518 μB (∫|ρ↑−ρ↓|, with the PAW one-centre terms)
E sigma→0 (E₀):  -80734.352498 eV

That rival above the lowest order, polymorph S1. It is the closest among the orders that fit one supercell with the lowest, kept their moments before the hybrid and differ from it in the fitted pairs' alignments. The hybrid's difference is rounded to a hundredth of a meV
functional  meV a primitive cell
r²SCAN+U    1.259
HSE06       2.810

Classical Monte Carlo on the fitted couplings, without anisotropy, polymorph S1. The order parameter m is the root of the spins' share in their strongest wavevector, and the other columns are the largest cell's. χ is from the net moment's mean square with nothing subtracted, so in a cell with a net moment it grows with the cell
T (K)  m, 320 spins  m, 1344 spins  m, 3840 spins  C (k_B a spin)  χ (μB/T a spin)  net moment / saturation  wavevector
5.6    0.896         0.885          0.881          1.06            0.0185           0.002                    0 0 0
7.43   0.854         0.844          0.838          1.16            0.0215           0.003                    0 0 0
9.86   0.797         0.781          0.776          1.08            0.0216           0.004                    0 0 0
12.2   0.731         0.712          0.701          1.47            0.0218           0.004                    0 0 0
16.2   0.575         0.539          0.515          1.79            0.0212           0.004                    0 0 0
20     0.368         0.220          0.147          1.15            0.0227           0.005                    0 0 0
26.5   0.255         0.144          0.092          0.76            0.023            0.006                    0 0.125 0.167
35.2   0.230         0.127          0.080          0.45            0.0232           0.007                    0 0.125 0.167

Peaks in that Monte Carlo, polymorph S1
spins  peak of m's variance (K)  maximum of smoothed C (K)  its height (k_B a spin)
320    17.95                     17.4                       1.77
1344   18.17                     17.4                       1.59
3840   17.82                     17.4                       1.76
peak of m's variance for 8 sets of couplings drawn from the fit's errors, each cooled through half as many temperatures, 320 spins (K): 19.4, 19.38, 19.57, 18.41, 19.36, 18.81, 17.37, 19.55
their standard deviation (K): 0.77
m at the lowest temperature (1.68 K), from the smallest cell to the largest: 0.969, 0.967, 0.966
the largest cell's strongest wavevector at the 37 temperatures below the peak: 0 0 0 at 37
its highest m there: 0.966

The lowest order after its own relaxation in r²SCAN+U+D4, polymorph S1
state         atoms  volume (Å³ an atom)  space group  E (eV)       gap (eV)  moments (μB)
lowest order  28     12.494               P-1          -40449.6214  3.678     Mn +4.14,-4.07,+4.07,-4.14


Our DFT code, the lowest of the runs with spin–orbit coupling, polymorph S1. Fully relativistic potentials give this energy a zero of its own
Magnetization: |M| = 0.0000 μB,  M = (+0.0000, +0.0000, -0.0000) μB
E sigma→0 (E₀):  -40423.626016 eV
--- Hubbard shell moments (per corrected site; Tr N in electrons; μ in μ_B) ---
  shell 0 (Mn): Tr N=5.1883  μ_S=(+0.0024, -0.6428, +4.7004)  μ_L=(+0.0000, -0.0000, +0.0004)  μ=(+0.0024, -0.6428, +4.7009)
  shell 1 (Mn): Tr N=5.1979  μ_S=(-0.0024, +0.6389, -4.6719)  μ_L=(-0.0000, +0.0000, -0.0006)  μ=(-0.0024, +0.6389, -4.6725)
  shell 2 (Mn): Tr N=5.1979  μ_S=(+0.0024, -0.6389, +4.6719)  μ_L=(+0.0000, -0.0000, +0.0006)  μ=(+0.0024, -0.6389, +4.6725)
  shell 3 (Mn): Tr N=5.1883  μ_S=(-0.0024, +0.6428, -4.7004)  μ_L=(-0.0000, +0.0000, -0.0004)  μ=(-0.0024, +0.6428, -4.7009)



Our DFT code, high-frequency dielectric tensor by linear response in HSE06, polymorph S1, and the hybrid's share of exact exchange
  3.321    0.011   -0.081
  0.011    3.944   -0.298
 -0.081   -0.298    3.475
3 / trace = 3 / 10.740 = 0.279
Our DFT code warned that the k-mesh looks too coarse for this response.

On the structure relaxed in r2SCAN+EpsX+D4, polymorph S1 (28 atoms, P-1, 12.236 Å³ an atom). The gaps are between the points of a coarse k-mesh, and so are upper limits
method and order                E (eV)        gap (eV)  net moment (μB)  moments (μB)
r2SCAN+EpsX+D4, lowest order    -40440.40493  5.613     0.0              Mn +4.12,-4.05,+4.05,-4.12
r2SCAN+EpsX+D4, parallel spins  -40440.29474  5.344     20.0             O |m| 0.01 to 0.17 Mn +4.13,+4.06,+4.06,+4.13
HSE06+D4, lowest order          -40372.38268  4.128     0.0              Mn +4.06,-3.99,+3.99,-4.06

The lowest order's own cell after that relaxation, and its moments over 0.3 μB, polymorph S1
a =   3.5813   0.0047  -0.0032  (Å; length 3.581)
b =  -1.7069   8.6241   0.0055  (Å; length 8.791)
c =  -1.6601  -1.5416  11.0907  (Å; length 11.320)
element  fractional position   moment (μB)
Mn       0.0144 0.9271 0.7368  +4.12
Mn       0.8972 0.5799 0.7533  -4.05
Mn       0.1031 0.4202 0.2460  +4.05
Mn       0.9859 0.0730 0.2625  -4.12

Starting structure, polymorph S4, as r²SCAN+rVV10 relaxed it
atoms  volume (Å³ an atom)
28     12.309

Our DFT code, linear response in r²SCAN+U, polymorph S4, in a first state, with U in = Mn 4.0 eV, cell repeated 2×1×1
Crystal: 56 atoms, lattice volume = 689.301 Å³
Mn (atom 20 and its equivalents): n₀ = 5.1885, χ₀ = -0.0472 eV⁻¹, χ = -0.0404 eV⁻¹, U = 3.575 eV
Mn (atom 21 and its equivalents): n₀ = 5.1921, χ₀ = -0.0533 eV⁻¹, χ = -0.0442 eV⁻¹, U = 3.879 eV
Mn (atom 22 and its equivalents): n₀ = 5.1921, χ₀ = -0.0535 eV⁻¹, χ = -0.0443 eV⁻¹, U = 3.881 eV
Mn (atom 23 and its equivalents): n₀ = 5.1880, χ₀ = -0.0469 eV⁻¹, χ = -0.0402 eV⁻¹, U = 3.569 eV

Our DFT code, linear response in r²SCAN+U, polymorph S4, in the lowest state of the search below, with U in = Mn 3.73 eV, cell repeated 2×1×1
Crystal: 56 atoms, lattice volume = 689.301 Å³
Mn (atom 20 and its equivalents): n₀ = 5.1923, χ₀ = -0.0488 eV⁻¹, χ = -0.0415 eV⁻¹, U = 3.618 eV
Mn (atom 21 and its equivalents): n₀ = 5.1960, χ₀ = -0.0552 eV⁻¹, χ = -0.0454 eV⁻¹, U = 3.916 eV
Mn (atom 22 and its equivalents): n₀ = 5.1960, χ₀ = -0.0554 eV⁻¹, χ = -0.0455 eV⁻¹, U = 3.917 eV
Mn (atom 23 and its equivalents): n₀ = 5.1917, χ₀ = -0.0485 eV⁻¹, χ = -0.0413 eV⁻¹, U = 3.611 eV

U by element, polymorph S4. The U used comes from the state before the last search, as the mean over that element's sites, and the last column is how far it moves when recalculated in that search's lowest state
element  U used (eV)  from             change (eV)
Mn       3.73         linear response  0.04

Occupation-matrix control in r²SCAN+U, polymorph S4, Mn with 5 electrons: 5 of 5 starts converged (the shell has 1 high-spin filling), and the lowest 5 are listed
start                        above lowest (eV an ion)  gap (eV)  moments (μB)
↑ z2 xz yz x2-y2 xy, ↓ none  0.0000                    2.94      O |m| 0.01 to 0.15 Mn |m| 4.02 to 4.09
↑ xz yz x2-y2 xy, ↓ xz       1.8454                    2.16      Mn |m| 2.44 to 2.52
↑ xz yz x2-y2 xy, ↓ yz       1.8563                    1.96      Mn |m| 2.45 to 2.52
↑ xz yz xy, ↓ xz yz          2.3349                    3.02      Mn |m| 0.82 to 0.83
↑ xz yz xy, ↓ xz xy          2.3354                    3.13      Mn |m| 0.81 to 0.83

Our DFT code, U-ramping in r²SCAN+U, polymorph S4 (some columns)
ramp step   1: up U = 0.0000 eV  F+E_penalty+E_count = -40449.37898964 eV  (n_scf = 22, accepted)
ramp step   2: up U = 0.2500 eV  F+E_penalty+E_count = -40449.20259051 eV  (n_scf = 11, accepted)
ramp step   3: up U = 0.5000 eV  F+E_penalty+E_count = -40449.02998233 eV  (n_scf = 11, accepted)
ramp step   4: up U = 1.0000 eV  F+E_penalty+E_count = -40448.69568943 eV  (n_scf = 12, accepted)
ramp step   5: up U = 1.5000 eV  F+E_penalty+E_count = -40448.37525883 eV  (n_scf = 12, accepted)
ramp step   6: up U = 2.2500 eV  F+E_penalty+E_count = -40447.91890782 eV  (n_scf = 12, accepted)
ramp step   7: up U = 3.0000 eV  F+E_penalty+E_count = -40447.48960435 eV  (n_scf = 12, accepted)
ramp step   8: up U = 3.7300 eV  F+E_penalty+E_count = -40447.09569119 eV  (n_scf = 12, accepted)

The routes to the ground state at that U, polymorph S4. Each is named for its start, which the run is free to leave. The fillings tried have the nominal charge's count of electrons, or one within an electron of it. Where none of them beat the state that the search began with, an element's lowest filling is that state's
route                          E (eV)        gap (eV)  moments (μB)
lowest of all                  -40447.18658  3.578     Mn -4.08,+4.01,-4.00,+4.09
each element's lowest filling  -40447.09569  2.944     O |m| 0.01 to 0.15 Mn +4.09,+4.02,+4.02,+4.09
Our code's search              -40447.18658  3.578     Mn -4.08,+4.01,-4.00,+4.09
U-ramping                      -40447.09569  2.942     O |m| 0.01 to 0.15 Mn +4.09,+4.02,+4.02,+4.09

The state that goes on, after relaxation of the cell and atoms in r²SCAN+U+D4, polymorph S4
state      atoms  volume (Å³ an atom)  space group  E (eV)        gap (eV)  moments (μB)
filling 1  28     12.467               P-1          -40449.50568  3.031     O |m| 0.01 to 0.14 Mn +4.15,+4.08,+4.08,+4.15

The primitive cell to which the supercells and wavevectors below refer, and its spins, polymorph S4
a =   3.5853  -0.0052  -0.0015  (Å; length 3.585)
b =  -0.0695   7.5813   0.0026  (Å; length 7.582)
c =  -0.2653  -3.4709  12.8413  (Å; length 13.305)
element  fractional position   moment (μB)
Mn       0.8932 0.8796 0.3811  +4.15
Mn       0.4061 0.2465 0.0476  +4.08
Mn       0.4762 0.8949 0.8750  +4.08
Mn       0.9851 0.2616 0.5414  +4.15

Collinear spin orders in r²SCAN+U, polymorph S4: the lowest 14 of 36, each against parallel spins in its own supercell (rows of the matrix on the primitive cell)
supercell    spins     above parallel (meV a primitive cell)  gap (eV)
100/010/001  udud      -80.307                                3.64
100/010/001  uudd      -78.878                                3.62
100/020/001  udduduud  -74.243                                3.53
100/011/002  uududdud  -73.515                                3.52
100/020/001  uuuudddd  -72.773                                3.54
200/010/001  uudddduu  -60.385                                3.37
101/011/002  uudddduu  -59.568                                3.51
110/020/001  uuuddddu  -59.511                                3.52
200/010/001  uduududd  -58.727                                3.49
200/010/001  uududdud  -58.706                                3.48
100/011/002  ududdudu  -55.041                                3.42
101/011/002  uduududd  -54.156                                3.29
101/011/002  uududdud  -54.120                                3.29
100/011/002  uudddduu  -53.673                                3.44

The order that is called the lowest from here on, polymorph S4
udud in 100/010/001

Heisenberg fit, E = −Σ J s·s′ over pairs of unit spins within 7.0 Å, polymorph S4: 36 orders, rms energy 51.632 meV, rms miss of an order that is left out 1.492 meV
pair   distance (Å)  pairs a cell  J (meV)         error (meV)
Mn–Mn  3.05–3.05     1             -14.817         0.238
Mn–Mn  3.13–3.13     1             -5.236          0.237
Mn–Mn  3.59–3.59     4             -1.553          0.058
Mn–Mn  4.45–4.45     1             -6.026          0.282
Mn–Mn  4.56–4.56     1             -2.776          0.291
Mn–Mn  4.95–4.95     2             -3.596          0.203
Mn–Mn  5.64–5.64     1             -1.782          0.233
Mn–Mn  5.85–5.85     2             -0.219          0.129
Mn–Mn  5.95–5.96     3             -0.437          0.104
Mn–Mn  6.06–6.06     2             -0.062          0.128
Mn–Mn  6.12–6.12     2             -0.097          0.117
Mn–Mn  6.50–6.50     1             -0.214          0.236
Mn–Mn  6.74–6.74     2             -0.028          0.126
Mn–Mn  6.82–6.83     3             -0.037          0.099
Mn–Mn  6.86–6.86     1             not determined
Mn–Mn  6.90–6.90     2             -0.060          0.120

Our DFT code, HSE06, polymorph S4, the lowest order, run in supercell 100/010/001
Crystal: 28 atoms, lattice volume = 349.070 Å³
Magnetization: 0.0000 μB (106.0000 up, 106.0000 down)
Absolute magnetization: 19.5842 μB (∫|ρ↑−ρ↓|, with the PAW one-centre terms)
E sigma→0 (E₀):  -40367.125801 eV

Our DFT code, HSE06, polymorph S4, a rival (uudd in 100/010/001), run in supercell 100/010/001
Crystal: 28 atoms, lattice volume = 349.070 Å³
Magnetization: 0.0000 μB (106.0000 up, 106.0000 down)
Absolute magnetization: 19.6483 μB (∫|ρ↑−ρ↓|, with the PAW one-centre terms)
E sigma→0 (E₀):  -40367.122770 eV

That rival above the lowest order, polymorph S4. It is the closest among the orders that fit one supercell with the lowest, kept their moments before the hybrid and differ from it in the fitted pairs' alignments. The hybrid's difference is rounded to a hundredth of a meV
functional  meV a primitive cell
r²SCAN+U    1.429
HSE06       3.030

Classical Monte Carlo on the fitted couplings, without anisotropy, polymorph S4. Those that aren't determined keep the damped fit's own values. The order parameter m is the root of the spins' share in their strongest wavevector, and the other columns are the largest cell's. χ is from the net moment's mean square with nothing subtracted, so in a cell with a net moment it grows with the cell
T (K)  m, 320 spins  m, 1344 spins  m, 4320 spins  C (k_B a spin)  χ (μB/T a spin)  net moment / saturation  wavevector
7.46   0.899         0.889          0.884          1.02            0.0212           0.003                    0 0 0
9.9    0.859         0.849          0.843          1.02            0.0196           0.003                    0 0 0
12.2   0.821         0.802          0.800          1.00            0.0201           0.004                    0 0 0
16.2   0.746         0.723          0.712          1.09            0.0226           0.004                    0 0 0
20.1   0.652         0.624          0.600          1.56            0.0207           0.005                    0 0 0
26.7   0.401         0.268          0.178          1.10            0.0232           0.006                    0 0 0
35.4   0.280         0.164          0.101          0.69            0.0236           0.007                    0 0 0.167
47     0.246         0.139          0.084          0.67            0.0224           0.007                    0 0 0.167
58     0.232         0.128          0.077          0.44            0.0233           0.008                    0 0.1 0.833

Peaks in that Monte Carlo, polymorph S4
spins  peak of m's variance (K)  maximum of smoothed C (K)  its height (k_B a spin)
320    25.42                     23.1                       1.55
1344   25.03                     24.8                       1.67
4320   24.57                     23.1                       1.81
peak of m's variance for 8 sets of couplings drawn from the fit's errors, each cooled through half as many temperatures, 320 spins (K): 25.83, 25.28, 27.86, 27.15, 23.47, 23.3, 21.79, 22.16
their standard deviation (K): 2.27
m at the lowest temperature (2 K), from the smallest cell to the largest: 0.974, 0.972, 0.971
the largest cell's strongest wavevector at the 38 temperatures below the peak: 0 0 0 at 38
its highest m there: 0.971

The lowest order after its own relaxation in r²SCAN+U+D4, polymorph S4
state         atoms  volume (Å³ an atom)  space group  E (eV)        gap (eV)  moments (μB)
lowest order  28     12.449               P-1          -40449.59131  3.66      Mn +4.14,-4.07,+4.07,-4.14


Our DFT code, the lowest of the runs with spin–orbit coupling, polymorph S4. Fully relativistic potentials give this energy a zero of its own
Magnetization: |M| = 0.0000 μB,  M = (-0.0000, -0.0000, +0.0000) μB
E sigma→0 (E₀):  -40423.587909 eV
--- Hubbard shell moments (per corrected site; Tr N in electrons; μ in μ_B) ---
  shell 0 (Mn): Tr N=5.1897  μ_S=(+0.1618, -4.0005, +2.5442)  μ_L=(+0.0000, -0.0004, +0.0003)  μ=(+0.1618, -4.0009, +2.5444)
  shell 1 (Mn): Tr N=5.1955  μ_S=(-0.1607, +3.9739, -2.5272)  μ_L=(-0.0000, +0.0005, -0.0004)  μ=(-0.1607, +3.9744, -2.5276)
  shell 2 (Mn): Tr N=5.1955  μ_S=(+0.1607, -3.9737, +2.5271)  μ_L=(+0.0000, -0.0005, +0.0004)  μ=(+0.1607, -3.9742, +2.5275)
  shell 3 (Mn): Tr N=5.1897  μ_S=(-0.1618, +4.0006, -2.5442)  μ_L=(+0.0000, +0.0004, -0.0003)  μ=(-0.1618, +4.0009, -2.5445)



Our DFT code, high-frequency dielectric tensor by linear response in HSE06, polymorph S4, and the hybrid's share of exact exchange
  3.343   -0.076    0.060
 -0.076    4.043    0.243
  0.060    0.243    3.448
3 / trace = 3 / 10.835 = 0.277
Our DFT code warned that the k-mesh looks too coarse for this response.

On the structure relaxed in r2SCAN+EpsX+D4, polymorph S4 (28 atoms, P-1, 12.188 Å³ an atom). The gaps are between the points of a coarse k-mesh, and so are upper limits
method and order                E (eV)        gap (eV)  net moment (μB)  moments (μB)
r2SCAN+EpsX+D4, lowest order    -40440.4636   5.597     0.0              Mn +4.12,-4.04,+4.04,-4.12
r2SCAN+EpsX+D4, parallel spins  -40440.34329  4.671     20.0             O |m| 0.01 to 0.19 Mn +4.13,+4.06,+4.06,+4.13
HSE06+D4, lowest order          -40372.37051  4.112     0.0              Mn +4.07,-3.98,+3.98,-4.07

The lowest order's own cell after that relaxation, and its moments over 0.3 μB, polymorph S4
a =   3.5693  -0.0090  -0.0022  (Å; length 3.569)
b =  -0.0775   7.5179   0.0003  (Å; length 7.518)
c =  -0.2628  -3.4454  12.7178  (Å; length 13.179)
element  fractional position   moment (μB)
Mn       0.8954 0.8821 0.3817  +4.12
Mn       0.4030 0.2437 0.0470  -4.04
Mn       0.4775 0.8981 0.8758  +4.04
Mn       0.9836 0.2594 0.5409  -4.12

Starting structure, polymorph F1 (state F1-1), as r²SCAN+rVV10 relaxed it
atoms  volume (Å³ an atom)
14     12.227

Our DFT code, linear response in r²SCAN+U, polymorph F1, in a first state, with U in = Mn 4.0 eV, cell repeated 2×1×1
Crystal: 28 atoms, lattice volume = 342.342 Å³
Mn (atom 10 and its equivalents): n₀ = 5.1887, χ₀ = -0.0474 eV⁻¹, χ = -0.0406 eV⁻¹, U = 3.553 eV
Mn (atom 11 and its equivalents): n₀ = 5.2081, χ₀ = -0.0565 eV⁻¹, χ = -0.0462 eV⁻¹, U = 3.915 eV

Our DFT code, linear response in r²SCAN+U, polymorph F1, in the lowest state of the search below, with U in = Mn 3.73 eV, cell repeated 2×1×1
Crystal: 28 atoms, lattice volume = 342.342 Å³
Mn (atom 10 and its equivalents): n₀ = 5.1924, χ₀ = -0.0491 eV⁻¹, χ = -0.0417 eV⁻¹, U = 3.594 eV
Mn (atom 11 and its equivalents): n₀ = 5.2122, χ₀ = -0.0584 eV⁻¹, χ = -0.0475 eV⁻¹, U = 3.949 eV

U by element, polymorph F1. The U used comes from the state before the last search, as the mean over that element's sites, and the last column is how far it moves when recalculated in that search's lowest state
element  U used (eV)  from             change (eV)
Mn       3.73         linear response  0.04

Occupation-matrix control in r²SCAN+U, polymorph F1, Mn with 5 electrons: 5 of 5 starts converged (the shell has 1 high-spin filling), and the lowest 5 are listed
start                        above lowest (eV an ion)  gap (eV)  moments (μB)
↑ z2 xz yz x2-y2 xy, ↓ none  0.0000                    3.19      O |m| 0.00 to 0.11 Mn +4.10,+4.05
↑ xz yz x2-y2 xy, ↓ xy       1.8968                    2.87      Mn +2.50,+2.44
↑ xz yz x2-y2 xy, ↓ xz       1.8971                    2.75      Mn +2.53,+2.49
↑ xz yz xy, ↓ xz xy          2.3830                    3.37      Mn +0.86,+0.84
↑ xz yz xy, ↓ xz yz          2.3839                    3.37      Mn +0.86,+0.84

Our DFT code, U-ramping in r²SCAN+U, polymorph F1 (some columns)
ramp step   1: up U = 0.0000 eV  F+E_penalty+E_count = -20224.69602486 eV  (n_scf = 30, accepted)
ramp step   2: up U = 0.2500 eV  F+E_penalty+E_count = -20224.60349623 eV  (n_scf = 11, accepted)
ramp step   3: up U = 0.5000 eV  F+E_penalty+E_count = -20224.51294543 eV  (n_scf = 10, accepted)
ramp step   4: up U = 1.0000 eV  F+E_penalty+E_count = -20224.33754309 eV  (n_scf = 11, accepted)
ramp step   5: up U = 1.5000 eV  F+E_penalty+E_count = -20224.16937419 eV  (n_scf = 11, accepted)
ramp step   6: up U = 2.2500 eV  F+E_penalty+E_count = -20223.92980117 eV  (n_scf = 11, accepted)
ramp step   7: up U = 3.0000 eV  F+E_penalty+E_count = -20223.70434999 eV  (n_scf = 11, accepted)
ramp step   8: up U = 3.7300 eV  F+E_penalty+E_count = -20223.49741640 eV  (n_scf = 11, accepted)

The routes to the ground state at that U, polymorph F1. Each is named for its start, which the run is free to leave. The fillings tried have the nominal charge's count of electrons, or one within an electron of it. Where none of them beat the state that the search began with, an element's lowest filling is that state's
route                          E (eV)        gap (eV)  moments (μB)
lowest of all                  -20223.5371   3.716     Mn +4.09,-4.04
each element's lowest filling  -20223.49742  3.188     O +0.01,+0.02,+0.00,+0.06,+0.03,+0.11 Mn +4.10,+4.05
Our code's search              -20223.5371   3.716     Mn +4.09,-4.04
U-ramping                      -20223.49742  3.188     O +0.01,+0.02,+0.00,+0.06,+0.03,+0.11 Mn +4.10,+4.05

The state that goes on, after relaxation of the cell and atoms in r²SCAN+U+D4, polymorph F1
state      atoms  volume (Å³ an atom)  space group  E (eV)        gap (eV)  moments (μB)
filling 1  14     12.432               P1           -20224.71071  3.213     O +0.00,+0.02,+0.00,+0.05,+0.03,+0.11 Mn +4.14,+4.11

The primitive cell to which the supercells and wavevectors below refer, and its spins, polymorph F1
a =   3.5271  -0.0024   0.0035  (Å; length 3.527)
b =   1.7318   6.8474  -0.0146  (Å; length 7.063)
c =   1.5405   2.6113   7.2003  (Å; length 7.813)
element  fractional position   moment (μB)
Mn       0.6969 0.2684 0.7897  +4.14
Mn       0.8941 0.3945 0.1124  +4.12

Collinear spin orders in r²SCAN+U, polymorph F1: the lowest 14 of 26, each against parallel spins in its own supercell (rows of the matrix on the primitive cell)
supercell    spins     above parallel (meV a primitive cell)  gap (eV)
110/020/001  uddu      -43.054                                3.73
200/010/001  uddu      -42.907                                3.68
101/010/002  uddu      -41.185                                3.78
101/011/002  uddu      -41.139                                3.79
101/011/002  uudd      -40.227                                3.63
101/010/002  uudd      -40.046                                3.57
200/010/001  uudd      -38.435                                3.71
110/020/001  uudd      -38.356                                3.71
102/012/003  uuuddu    -38.297                                3.57
101/011/003  uuuddd    -37.985                                3.64
101/011/004  uuuddudd  -36.859                                3.70
103/011/004  uuuddddu  -36.790                                3.64
300/010/001  uududd    -36.751                                3.70
201/011/002  uuuddudd  -36.060                                3.75

The order that is called the lowest from here on, polymorph F1
uddu in 110/020/001

Heisenberg fit, E = −Σ J s·s′ over pairs of unit spins within 7.0 Å, polymorph F1: 26 orders, rms energy 33.559 meV, rms miss of an order that is left out 0.196 meV
pair   distance (Å)  pairs a cell  J (meV)  error (meV)
Mn–Mn  3.21–3.21     1             -7.987   0.034
Mn–Mn  3.53–3.53     2             -6.015   0.015
Mn–Mn  3.57–3.57     1             -7.125   0.036
Mn–Mn  4.96–4.96     1             -1.401   0.031
Mn–Mn  5.66–5.66     1             -0.072   0.030
Mn–Mn  5.72–5.72     1             0.025    0.037
Mn–Mn  6.01–6.01     1             0.015    0.029
Mn–Mn  6.17–6.17     1             -0.015   0.027
Mn–Mn  6.33–6.33     1             0.001    0.035
Mn–Mn  6.50–6.50     1             -0.090   0.028
Mn–Mn  6.83–6.83     1             -0.037   0.028

Our DFT code, HSE06, polymorph F1, the lowest order, run in supercell 110/020/001
Crystal: 28 atoms, lattice volume = 348.086 Å³
Magnetization: 0.0000 μB (106.0000 up, 106.0000 down)
Absolute magnetization: 19.4984 μB (∫|ρ↑−ρ↓|, with the PAW one-centre terms)
E sigma→0 (E₀):  -40367.079527 eV

Our DFT code, HSE06, polymorph F1, a rival (uudd in 110/020/001), run in supercell 110/020/001
Crystal: 28 atoms, lattice volume = 348.086 Å³
Magnetization: 0.0000 μB (106.0000 up, 106.0000 down)
Absolute magnetization: 19.6034 μB (∫|ρ↑−ρ↓|, with the PAW one-centre terms)
E sigma→0 (E₀):  -40367.063313 eV

That rival above the lowest order, polymorph F1. It is the closest among the orders that fit one supercell with the lowest, kept their moments before the hybrid and differ from it in the fitted pairs' alignments. The hybrid's difference is rounded to a hundredth of a meV
functional  meV a primitive cell
r²SCAN+U    4.698
HSE06       8.110
other orders that lie below that rival in r²SCAN+U and weren't run in HSE06: 6, the nearest within 0.147 meV of the lowest



The lowest order after its own relaxation in r²SCAN+U+D4, polymorph F1. A supercell has its own k-mesh, so this energy doesn't compare with the primitive cell's
state         atoms  volume (Å³ an atom)  space group  E (eV)        gap (eV)  moments (μB)
lowest order  28     12.412               P1           -40449.51204  3.729     Mn +4.13,-4.09,-4.13,+4.09



Our DFT code, the lowest of the runs with spin–orbit coupling, polymorph F1. Fully relativistic potentials give this energy a zero of its own
Magnetization: |M| = 0.0000 μB,  M = (+0.0000, -0.0000, +0.0000) μB
E sigma→0 (E₀):  -40423.508400 eV
--- Hubbard shell moments (per corrected site; Tr N in electrons; μ in μ_B) ---
  shell 0 (Mn): Tr N=5.1855  μ_S=(+1.3389, -4.5451, +0.2382)  μ_L=(+0.0001, -0.0004, +0.0001)  μ=(+1.3389, -4.5456, +0.2383)
  shell 1 (Mn): Tr N=5.2145  μ_S=(-1.3229, +4.4909, -0.2353)  μ_L=(-0.0001, +0.0007, -0.0000)  μ=(-1.3230, +4.4917, -0.2353)
  shell 2 (Mn): Tr N=5.1855  μ_S=(-1.3389, +4.5451, -0.2382)  μ_L=(-0.0001, +0.0004, -0.0001)  μ=(-1.3389, +4.5456, -0.2383)
  shell 3 (Mn): Tr N=5.2145  μ_S=(+1.3229, -4.4909, +0.2353)  μ_L=(+0.0001, -0.0007, +0.0000)  μ=(+1.3230, -4.4917, +0.2353)
